# A pull to the peak of the stress for S1: Mn3Sn2SO9

Its self-consistent runs, the preliminary ones and those for corrections included. Energies and band edges depend on the cutoff and k-points, and different programs and functionals share no zero. A gap that is reported also takes in k-points off these meshes
| Program | Functional | Cutoff (eV) | Cell | Å³/atom | k-points | Energy (eV) | Band edges on its mesh (eV) | Pressure (GPa) | Largest force (eV/Å) |
| --- | --- | --- | --- | --- | --- | --- | --- | --- | --- |
| Our DFT code | r2scan+rvv10 (spin) | 500 | Mn6Sn4S2O18 | 12.364 | 14 | −59610.62605 | 9.1912 11.0948 | −0.427 | 0.1361 |
| Our DFT code | r2scan+rvv10 (spin) | 500 | Mn6Sn4S2O18 | 12.311 | 14 | −59610.63498 | 9.2617 11.1727 | −0.003 | 0.0052 |
| Our DFT code | r2scan+rvv10 (spin) | 500 | Mn6Sn4S2O18 | 12.311 | 61 | −59610.63492 | 9.2644 11.1727 | −0.003 | 0.0052 |
| Our DFT code | r2scan+rvv10 (spin) | 500 | Mn6Sn4S2O18 | 12.365 | 23 | −59610.62666 | 9.1942 11.0931 | −0.350 | 0.0014 |
| Our DFT code | r2scan+rvv10 (spin) | 500 | Mn6Sn4S2O18 | 12.541 | 23 | −59610.59316 | 8.9294 10.8067 | −1.907 | 0.0005 |
| Our DFT code | r2scan+rvv10 (spin) | 500 | Mn6Sn4S2O18 | 12.371 | 23 | −59610.62052 | 9.1969 11.0800 | −0.520 | 0.0008 |
| Our DFT code | r2scan+rvv10 (spin) | 500 | Mn6Sn4S2O18 | 12.364 | 23 | −59610.62063 | 9.2018 11.1096 | −0.207 | 0.0011 |
| Our DFT code | r2scan+rvv10 (spin) | 500 | Mn6Sn4S2O18 | 12.345 | 23 | −59610.62833 | 9.2269 11.1268 | −0.185 | 0.0011 |
| Our DFT code | r2scan+rvv10 (spin) | 500 | Mn6Sn4S2O18 | 12.346 | 23 | −59610.62833 | 9.2259 11.1256 | −0.194 | 0.0018 |
| Our DFT code | r2scan+rvv10 (spin) | 500 | Mn6Sn4S2O18 | 12.440 | 23 | −59610.52826 | 9.1358 10.9936 | −0.872 | 0.0007 |
| Our DFT code | r2scan+rvv10 (spin) | 500 | Mn6Sn4S2O18 | 12.437 | 23 | −59610.52886 | 9.1416 11.0023 | −0.803 | 0.0016 |
| Our DFT code | r2scan+rvv10 (spin) | 500 | Mn6Sn4S2O18 | 12.436 | 23 | −59610.52890 | 9.1441 11.0053 | −0.785 | 0.0019 |
| Our DFT code | r2scan+rvv10 (spin) | 500 | Mn6Sn4S2O18 | 12.533 | 23 | −59610.24268 | 9.0752 10.8573 | −1.677 | 0.0012 |
| Our DFT code | r2scan+rvv10 (spin) | 500 | Mn6Sn4S2O18 | 12.507 | 23 | −59610.25019 | 9.1213 10.9055 | −1.403 | 0.0012 |
| Our DFT code | r2scan+rvv10 (spin) | 500 | Mn6Sn4S2O18 | 12.500 | 23 | −59610.25068 | 9.1342 10.9183 | −1.339 | 0.0011 |
| Our DFT code | r2scan+rvv10 (spin) | 500 | Mn6Sn4S2O18 | 12.535 | 23 | −59609.83627 | 9.1469 10.8347 | −1.894 | 0.0056 |
| Our DFT code | r2scan+rvv10 (spin) | 500 | Mn6Sn4S2O18 | 12.540 | 23 | −59609.83664 | 9.1403 10.8278 | −1.926 | 0.0102 |
| Our DFT code | r2scan+rvv10 (spin) | 500 | Mn6Sn4S2O18 | 12.549 | 23 | −59609.24603 | 9.2250 10.7402 | −2.496 | 0.0011 |
| Our DFT code | r2scan+rvv10 (spin) | 500 | Mn6Sn4S2O18 | 12.626 | 23 | −59609.25229 | 9.1046 10.6303 | −2.980 | 0.0114 |
| Our DFT code | r2scan+rvv10 (spin) | 500 | Mn6Sn4S2O18 | 12.616 | 23 | −59609.25173 | 9.1153 10.6435 | −2.917 | 0.0089 |
| Our DFT code | r2scan+rvv10 (spin) | 500 | Mn6Sn4S2O18 | 12.670 | 23 | −59608.41122 | 9.1653 10.4998 | −3.421 | 0.0066 |
| Our DFT code | r2scan+rvv10 (spin) | 500 | Mn6Sn4S2O18 | 12.765 | 23 | −59608.42051 | 9.0148 10.3642 | −4.022 | 0.0103 |
| Our DFT code | r2scan+rvv10 (spin) | 500 | Mn6Sn4S2O18 | 12.898 | 23 | −59607.39501 | 9.0313 10.1299 | −4.138 | 0.0078 |
| Our DFT code | r2scan+rvv10 (spin) | 500 | Mn6Sn4S2O18 | 12.947 | 23 | −59607.39598 | 8.9855 10.0623 | −4.397 | 0.0054 |
| Our DFT code | r2scan+rvv10 (spin) | 500 | Mn6Sn4S2O18 | 13.115 | 23 | −59606.48648 |  | −2.632 | 0.0097 |
| Our DFT code | r2scan+rvv10 (spin) | 500 | Mn6Sn4S2O18 | 13.115 | 50 | −59606.48664 |  | −2.632 | 0.0089 |
| Our DFT code | r2scan+rvv10 (spin) | 500 | Mn6Sn4S2O18 | 13.239 | 50 | −59606.50821 |  | −3.524 | 0.0102 |
| Our DFT code | r2scan+rvv10 (spin) | 500 | Mn6Sn4S2O18 | 12.858 | 23 | −59607.92271 | 8.9632 10.2056 | −4.472 | 0.0064 |
| Our DFT code | r2scan+rvv10 (spin) | 500 | Mn6Sn4S2O18 | 12.844 | 23 | −59607.92347 | 8.9823 10.2256 | −4.354 | 0.0095 |
| Our DFT code | r2scan+rvv10 (spin) | 500 | Mn6Sn4S2O18 | 13.033 | 23 | −59606.91081 | 9.1874 9.8855 | −3.073 | 0.0034 |
| Our DFT code | r2scan+rvv10 (spin) | 500 | Mn6Sn4S2O18 | 13.033 | 50 | −59606.91084 | 9.1893 9.8855 | −3.073 | 0.0034 |
| Our DFT code | r2scan+rvv10 (spin) | 500 | Mn6Sn4S2O18 | 13.130 | 50 | −59606.92256 | 9.1252 9.7371 | −3.579 | 0.0051 |
| Our DFT code | r2scan+rvv10 (spin) | 500 | Mn6Sn4S2O18 | 13.039 | 23 | −59607.17973 | 9.2160 9.8842 | −4.172 | 0.0047 |
| Our DFT code | r2scan+rvv10 (spin) | 500 | Mn6Sn4S2O18 | 13.039 | 50 | −59607.17978 | 9.2197 9.8842 | −4.171 | 0.0047 |
| Our DFT code | r2scan+rvv10 (spin) | 500 | Mn6Sn4S2O18 | 13.036 | 50 | −59607.18393 | 9.2205 9.8916 | −4.104 | 0.0099 |
